# A swap for F1-1: Nb2V6SnO21

Its self-consistent runs, the preliminary ones and those for corrections included. Energies and band edges depend on the cutoff and k-points, and different programs and functionals share no zero. A gap that is reported also takes in k-points off these meshes
| Program | Functional | Cutoff (eV) | Cell | Å³/atom | k-points | Energy (eV) | Band edges on its mesh (eV) | Pressure (GPa) | Largest force (eV/Å) |
| --- | --- | --- | --- | --- | --- | --- | --- | --- | --- |
| Our DFT code | r2scan+rvv10 (spin) | 500 | Sn2Nb4V12O42 | 10.802 | 10 | −89228.37703 | 9.5292 10.1247 | −0.095 | 0.0597 |
| Our DFT code | r2scan+rvv10 (spin) | 500 | Sn2Nb4V12O42 | 10.804 | 19 | −89228.37806 | 9.5342 10.1220 | 0.007 | 0.0098 |
| Our DFT code | r2scan+rvv10 (spin) | 500 | Sn2Nb4V12O42 | 10.804 | 52 | −89228.37812 | 9.5342 10.1197 | 0.007 | 0.0098 |
| Our DFT code | r2scan+rvv10 (spin) | 500 | Sn2Nb4V12O42 | 10.804 | 31 | −89228.37805 | 9.5342 10.1214 | 0.007 | 0.0098 |
| Our DFT code | r2scan+rvv10 (spin) | 500 | Sn4V24Nb8O84 | 10.804 | 7 | −178456.02734 | 9.4977 10.0196 | −0.124 | 0.0165 |
| Our DFT code | r2scan+rvv10 (spin) | 500 | Sn4V24Nb8O84 | 10.804 | 7 | −178455.98195 | 9.5063 10.0282 | −0.120 | 0.2149 |
| Our DFT code | r2scan+rvv10 (spin) | 500 | Sn4V24Nb8O84 | 10.804 | 7 | −178456.02734 | 9.4976 10.0196 | −0.124 | 0.0165 |
| Our DFT code | r2scan+rvv10 (spin) | 500 | Sn4Nb8V24O84 | 10.804 | 7 | −178456.54825 | 9.4724 9.9868 | −0.605 | 0.0210 |
| Our DFT code | r2scan+rvv10 (spin) | 500 | Sn4Nb8V24O84 | 10.804 | 7 | −178456.54825 | 9.4724 9.9867 | −0.605 | 0.0208 |
| Our DFT code | r2scan+rvv10 (spin) | 500 | Sn4Nb8V24O84 | 10.804 | 7 | −178456.54825 | 9.4724 9.9868 | −0.605 | 0.0207 |
| Our DFT code | r2scan+rvv10 (spin) | 500 | Sn4Nb8V24O84 | 10.804 | 7 | −178456.54825 | 9.4724 9.9868 | −0.605 | 0.0206 |
| Our DFT code | r2scan+rvv10 (spin) | 500 | Sn4Nb8V24O84 | 10.804 | 7 | −178456.59062 |  | −0.345 | 0.0196 |
| Our DFT code | r2scan+rvv10 (spin) | 500 | Sn2Nb4V12O42 | 10.804 | 37 | −89228.37812 | 9.5342 10.1197 | 0.007 | 0.0098 |
| Our DFT code | r2scan+rvv10 (spin) | 500 | Sn2Nb4V12O42 | 10.804 | 31 | −89228.37805 | 9.5342 10.1214 |  |  |
| Our DFT code | r2scan+rvv10 (spin) | 500 | Sn2Nb4V12O42 | 10.804 | 13 | −89228.37800 | 9.5343 10.1204 | 0.007 | 0.0098 |
| Our DFT code | r2scan+rvv10 (spin) | 500 | Sn4Nb8V24O84 | 10.804 | 19 | −178456.59084 |  | −0.345 | 0.0196 |
| Our DFT code | r2scan+rvv10 (spin) | 500 | Sn4Nb8V24O84 | 10.804 | 19 | −178456.54850 | 9.4724 9.9867 | −0.605 | 0.0208 |
| Our DFT code | r2scan+rvv10 (spin) | 500 | Sn4Nb8V24O84 | 10.804 | 7 | −178456.74315 | 9.4878 10.0984 | −0.031 | 0.0129 |
| Our DFT code | r2scan+rvv10 (spin) | 500 | Sn4Nb8V24O84 | 10.804 | 19 | −178456.74338 | 9.4879 10.0805 | −0.031 | 0.0129 |
